# Excerpts of the magnetic runs: LaYb2Ge3F19 (part 2 of 3)

These runs are our DFT code's, and start from VASP's structure. Unless another functional is named they are based on r²SCAN, with a Hubbard U where the polymorph has one.

The nominal charges in LaYb2Ge3F19 are La +3, Yb +2, Ge +4 and F -1.


Our DFT code, the lowest of the runs with spin–orbit coupling, polymorph F1. Fully relativistic potentials give this energy a zero of its own.
  R²SCAN+U gives a shell that isn't half full too little orbital moment, in an f shell by several times, so its orbital and total
  moments here are unreliable
Magnetization: |M| = 0.0000 μB,  M = (-0.0000, -0.0000, +0.0000) μB
E sigma→0 (E₀):  -248512.733737 eV
--- Hubbard shell moments (per corrected site; Tr N in electrons; μ in μ_B) ---
  shell 0 (Yb): Tr N=12.9808  μ_S=(+0.5460, +0.6778, +0.1904)  μ_L=(+0.3656, +0.4506, +0.1307)  μ=(+0.9116, +1.1284, +0.3212)
  shell 1 (Yb): Tr N=12.9801  μ_S=(+0.5474, +0.6796, +0.1896)  μ_L=(+0.3737, +0.4607, +0.1186)  μ=(+0.9212, +1.1403, +0.3081)
  shell 2 (Yb): Tr N=12.9830  μ_S=(+0.5450, +0.6784, +0.1900)  μ_L=(+0.3659, +0.4524, +0.1227)  μ=(+0.9109, +1.1308, +0.3127)
  shell 3 (Yb): Tr N=12.9823  μ_S=(-0.5460, -0.6775, -0.1905)  μ_L=(-0.3698, -0.4511, -0.1284)  μ=(-0.9158, -1.1286, -0.3189)
  shell 4 (Yb): Tr N=12.9808  μ_S=(-0.5460, -0.6778, -0.1904)  μ_L=(-0.3656, -0.4506, -0.1307)  μ=(-0.9116, -1.1284, -0.3212)
  (the other shells' lines are left out)

Our DFT code, high-frequency dielectric tensor by linear response in HSE06, polymorph F1, and the hybrid's share of exact exchange
  2.236    0.000   -0.000
  0.001    2.233    0.012
 -0.000    0.012    2.252
3 / trace = 3 / 6.721 = 0.446

Starting structure, polymorph F3 (state F3-1), from a relaxation in r²SCAN+rVV10 that didn't meet its tolerances
atoms  volume (Å³ an atom)
50     13.515

Our DFT code, linear response in r²SCAN+U, polymorph F3, in a first state, with U in = Yb 4.0 eV, cell repeated 1×1×1
Crystal: 50 atoms, lattice volume = 675.754 Å³
Yb (atom 46 and its equivalents): n₀ = 12.9777, χ₀ = -0.0086 eV⁻¹, χ = -0.0084 eV⁻¹, U = 2.769 eV
Yb (atom 47 and its equivalents): n₀ = 12.9871, χ₀ = -0.0108 eV⁻¹, χ = -0.0106 eV⁻¹, U = 1.034 eV
Yb (atom 48 and its equivalents): n₀ = 12.9846, χ₀ = -0.0102 eV⁻¹, χ = -0.0101 eV⁻¹, U = 1.334 eV
Yb (atom 49 and its equivalents): n₀ = 12.9776, χ₀ = -0.0087 eV⁻¹, χ = -0.0085 eV⁻¹, U = 2.574 eV

Mean energy of the shell's filled levels (eV), polymorph F3, and the U at which r²SCAN+U meets HSE06: U in + (HSE06 − at U in) / (at U in + 1 − at U in)
element  measured from                      HSE06  at U in  at U in + 1  U (eV)
Yb       the mean of the filled F p levels  0.199  -0.171   -0.721       3.33

Our DFT code, linear response in r²SCAN+U, polymorph F3, in the lowest state of the search below, with U in = Yb 3.33 eV, cell repeated 1×1×1
Crystal: 50 atoms, lattice volume = 675.754 Å³
Yb (atom 46 and its equivalents): n₀ = 12.9793, χ₀ = -0.0099 eV⁻¹, χ = -0.0098 eV⁻¹, U = 1.613 eV
Yb (atom 47 and its equivalents): n₀ = 12.9893, χ₀ = -0.0124 eV⁻¹, χ = -0.0123 eV⁻¹, U = 0.604 eV
Yb (atom 48 and its equivalents): n₀ = 12.9866, χ₀ = -0.0117 eV⁻¹, χ = -0.0116 eV⁻¹, U = 0.778 eV
Yb (atom 49 and its equivalents): n₀ = 12.9792, χ₀ = -0.0101 eV⁻¹, χ = -0.0099 eV⁻¹, U = 1.458 eV

Mean energy of the shell's filled levels (eV), polymorph F3, and the U at which r²SCAN+U meets HSE06: U in + (HSE06 − at U in) / (at U in + 1 − at U in)
element  measured from                      HSE06  at U in  at U in + 1  U (eV)
Yb       the mean of the filled F p levels  0.199  0.201    -0.354       3.33

U by element, polymorph F3. The U used comes from the state before the last search, as the mean over that element's sites, and the last column is how far it moves when recalculated in that search's lowest state
element  U used (eV)  from              change (eV)
Yb       3.33         matched to HSE06  0.0

Occupation-matrix control in r²SCAN+U, polymorph F3, Yb with 13 electrons: 12 of 12 starts converged (its two orbital bases give 11 distinct high-spin fillings), and the lowest 10 are listed.
  
start                                                                                     above lowest (eV an ion)  gap (eV)  moments (μB)
↑ x3 y3 z3 x(y2-z2) y(z2-x2) z(x2-y2) xyz, ↓ x3 y3 x(y2-z2) y(z2-x2) z(x2-y2) xyz         0.0000                    2.28      Yb |m| 0.98 to 0.99
↑ x3 y3 z3 x(y2-z2) y(z2-x2) z(x2-y2) xyz, ↓ y3 z3 x(y2-z2) y(z2-x2) z(x2-y2) xyz         0.0000                    2.28      Yb |m| 0.98 to 0.99
↑ z3 xz2 yz2 z(x2-y2) xyz x(x2-3y2) y(3x2-y2), ↓ z3 xz2 yz2 z(x2-y2) xyz y(3x2-y2)        0.0000                    2.28      Yb |m| 0.98 to 0.99
↑ x3 y3 z3 x(y2-z2) y(z2-x2) z(x2-y2) xyz, ↓ x3 z3 x(y2-z2) y(z2-x2) z(x2-y2) xyz         0.0000                    2.28      Yb |m| 0.98 to 0.99
↑ z3 xz2 yz2 z(x2-y2) xyz x(x2-3y2) y(3x2-y2), ↓ z3 xz2 yz2 z(x2-y2) xyz x(x2-3y2)        0.0000                    2.28      Yb |m| 0.98 to 0.99
↑ x3 y3 z3 x(y2-z2) y(z2-x2) z(x2-y2) xyz, ↓ x3 y3 z3 x(y2-z2) y(z2-x2) z(x2-y2) xyz      0.0117                    2.27      Yb |m| 0.98 to 0.99
↑ z3 xz2 yz2 z(x2-y2) xyz x(x2-3y2) y(3x2-y2), ↓ z3 xz2 z(x2-y2) xyz x(x2-3y2) y(3x2-y2)  0.0544                    2.28      Yb |m| 0.99 to 0.99
↑ x3 y3 z3 x(y2-z2) y(z2-x2) z(x2-y2) xyz, ↓ x3 y3 z3 x(y2-z2) z(x2-y2) xyz               0.0549                    2.28      Yb |m| 0.99 to 0.99
↑ z3 xz2 yz2 z(x2-y2) xyz x(x2-3y2) y(3x2-y2), ↓ z3 yz2 z(x2-y2) xyz x(x2-3y2) y(3x2-y2)  0.0606                    2.25      Yb |m| 0.99 to 0.99
↑ x3 y3 z3 x(y2-z2) y(z2-x2) z(x2-y2) xyz, ↓ x3 y3 z3 y(z2-x2) z(x2-y2) xyz               0.0606                    2.25      Yb |m| 0.99 to 0.99

The routes to the ground state at that U, polymorph F3. Each is named for its start, which the run is free to leave. The fillings tried have the nominal charge's count of electrons, or one within an electron of it. Where none of them beat the state that the search began with, an element's lowest filling is that state's
route                          E (eV)         gap (eV)  moments (μB)
lowest of all                  -124397.43256  2.281     Yb +0.99,+0.98,+0.98,+0.99
each element's lowest filling  -124397.43251  2.283     Yb +0.99,+0.98,+0.98,+0.99
Our code's search              -124397.43256  2.281     Yb +0.99,+0.98,+0.98,+0.99
U-ramping                      not converged            none

Unlike fillings after relaxation of the cell and atoms in r²SCAN+U+D4, polymorph F3. The spin orders are calculated on filling 1
state      atoms  volume (Å³ an atom)  space group  E (eV)        gap (eV)  moments (μB)
filling 1  50     13.653               P1           -124400.0449  2.269     Yb +0.99,+0.98,+0.98,+0.99
filling 2  50     13.648               P1           -124399.9944  2.26      Yb +0.99,+0.99,+0.98,+0.99

The same in HSE06+D4, polymorph F3
state      E (eV)         gap (eV)  moments (μB)
filling 1  -124228.06446  4.334     Yb +0.99,+0.99,+0.99,+0.99
filling 2  -124228.015    4.327     Yb +0.99,+0.99,+0.99,+0.99

The primitive cell to which the supercells and wavevectors below refer, and its spins, polymorph F3
a =   7.9172  -0.0052  -0.0042  (Å; length 7.917)
b =   1.3818   7.8126  -0.0025  (Å; length 7.934)
c =   0.7951   3.8681  11.0338  (Å; length 11.719)
element  fractional position   moment (μB)
Yb       0.9705 0.6820 0.1411  +0.99
Yb       0.0343 0.4300 0.4639  +0.98
Yb       0.5209 0.4727 0.4485  +0.98
Yb       0.9913 0.3634 0.7912  +0.99


The order that is called the lowest from here on, polymorph F3
uuuu in 100/010/001
It lies 0.002 meV a primitive cell above udduduud in 200/010/001, and is taken because a near-tie goes to the earlier supercell in a fixed list, and to parallel spins.


Our DFT code, HSE06, polymorph F3, the lowest order, run in supercell 100/010/002
Crystal: 100 atoms, lattice volume = 1365.298 Å³
Magnetization: 8.0000 μB (472.0000 up, 464.0000 down)
Absolute magnetization: 8.2175 μB (∫|ρ↑−ρ↓|, with the PAW one-centre terms)
E sigma→0 (E₀):  -248444.793388 eV

Our DFT code, HSE06, polymorph F3, a rival (uuuudddd in 100/010/002), run in supercell 100/010/002
Crystal: 100 atoms, lattice volume = 1365.298 Å³
Magnetization: 0.0000 μB (468.0000 up, 468.0000 down)
Absolute magnetization: 8.2175 μB (∫|ρ↑−ρ↓|, with the PAW one-centre terms)
E sigma→0 (E₀):  -248444.793387 eV

That rival above the lowest order, polymorph F3. It is the closest among the orders that fit one supercell with the lowest, kept their moments before the hybrid and differ from it in the fitted pairs' alignments. The hybrid's difference is rounded to a hundredth of a meV
functional  meV a primitive cell
r²SCAN+U    0.004
HSE06       0.000
other orders that lie below that rival in r²SCAN+U and weren't run in HSE06: 6, the nearest within 0.000 meV of the lowest

No Monte Carlo for polymorph F3, as the fit doesn't determine the couplings: it misses an order that is left out by over two fifths of the rms energy
range of the orders' energies, a spin, over k_B (K): 0.927

The lowest order after its own relaxation in r²SCAN+U+D4, polymorph F3
state         atoms  volume (Å³ an atom)  space group  E (eV)         gap (eV)  moments (μB)
lowest order  50     13.653               P1           -124400.04489  2.269     Yb +0.99,+0.98,+0.98,+0.99



Our DFT code, the lowest of the runs with spin–orbit coupling, polymorph F3. Fully relativistic potentials give this energy a zero of its own.
  R²SCAN+U gives a shell that isn't half full too little orbital moment, in an f shell by several times, so its orbital and total
  moments here are unreliable
Magnetization: |M| = 3.6688 μB,  M = (-2.5951, -0.0022, -2.5934) μB
E sigma→0 (E₀):  -124256.250464 eV
--- Hubbard shell moments (per corrected site; Tr N in electrons; μ in μ_B) ---
  shell 0 (Yb): Tr N=12.9794  μ_S=(-0.6322, -0.0006, -0.6316)  μ_L=(-0.4433, -0.0019, -0.4210)  μ=(-1.0755, -0.0025, -1.0526)
  shell 1 (Yb): Tr N=12.9894  μ_S=(-0.6286, +0.0003, -0.6282)  μ_L=(-0.4113, -0.0001, -0.4146)  μ=(-1.0399, +0.0002, -1.0429)
  shell 2 (Yb): Tr N=12.9863  μ_S=(-0.6294, +0.0002, -0.6292)  μ_L=(-0.4147, -0.0017, -0.4240)  μ=(-1.0441, -0.0015, -1.0532)
  shell 3 (Yb): Tr N=12.9796  μ_S=(-0.6310, -0.0014, -0.6306)  μ_L=(-0.4206, -0.0363, -0.4150)  μ=(-1.0515, -0.0378, -1.0456)

Our DFT code, high-frequency dielectric tensor by linear response in HSE06, polymorph F3, and the hybrid's share of exact exchange
  2.284   -0.013   -0.014
 -0.013    2.275   -0.008
 -0.014   -0.008    2.254
3 / trace = 3 / 6.814 = 0.44
Our DFT code warned that the k-mesh looks too coarse for this response.

On the structure relaxed in r2SCAN+EpsX+D4, polymorph F3 (50 atoms, P1, 13.406 Å³ an atom). The gaps are between the points of a coarse k-mesh, and so are upper limits
method and order              E (eV)         gap (eV)  net moment (μB)  moments (μB)
r2SCAN+EpsX+D4, lowest order  -124334.87284  8.754     4.0              Yb +1.00,+1.00,+1.00,+1.00
HSE06+D4, lowest order        -124227.78375  4.29      4.0              Yb +0.99,+0.98,+0.99,+0.99

The lowest order's own cell after that relaxation, and its moments over 0.3 μB, polymorph F3
a =   7.8683  -0.0032   0.0004  (Å; length 7.868)
b =   1.3753   7.7591  -0.0034  (Å; length 7.880)
c =   0.7975   3.8393  10.9770  (Å; length 11.656)
element  fractional position   moment (μB)
Yb       0.9694 0.6830 0.1397  +1.00
Yb       0.0348 0.4297 0.4638  +1.00
Yb       0.5218 0.4716 0.4492  +1.00
Yb       0.9908 0.3646 0.7915  +1.00

Starting structure, polymorph S25, from a relaxation in r²SCAN+rVV10 that didn't meet its tolerances
atoms  volume (Å³ an atom)
25     13.583

Our DFT code, linear response in r²SCAN+U, polymorph S25, in a first state, with U in = Yb 4.0 eV, cell repeated 2×1×1
Crystal: 50 atoms, lattice volume = 679.130 Å³
Yb (atom 23 and its equivalents): n₀ = 12.9804, χ₀ = -0.0091 eV⁻¹, χ = -0.0089 eV⁻¹, U = 1.931 eV
Yb (atom 24 and its equivalents): n₀ = 12.9788, χ₀ = -0.0092 eV⁻¹, χ = -0.0091 eV⁻¹, U = 2.052 eV

Mean energy of the shell's filled levels (eV), polymorph S25, and the U at which r²SCAN+U meets HSE06: U in + (HSE06 − at U in) / (at U in + 1 − at U in)
element  measured from                      HSE06  at U in  at U in + 1  U (eV)
Yb       the mean of the filled F p levels  0.17   -0.207   -0.751       3.31

Our DFT code, linear response in r²SCAN+U, polymorph S25, in the lowest state of the search below, with U in = Yb 3.31 eV, cell repeated 2×1×1
Crystal: 50 atoms, lattice volume = 679.130 Å³
Yb (atom 23 and its equivalents): n₀ = 12.9822, χ₀ = -0.0105 eV⁻¹, χ = -0.0104 eV⁻¹, U = 1.055 eV
Yb (atom 24 and its equivalents): n₀ = 12.9806, χ₀ = -0.0110 eV⁻¹, χ = -0.0109 eV⁻¹, U = 1.050 eV

Mean energy of the shell's filled levels (eV), polymorph S25, and the U at which r²SCAN+U meets HSE06: U in + (HSE06 − at U in) / (at U in + 1 − at U in)
element  measured from                      HSE06  at U in  at U in + 1  U (eV)
Yb       the mean of the filled F p levels  0.17   0.174    -0.378       3.32

U by element, polymorph S25. The U used comes from the state before the last search, as the mean over that element's sites, and the last column is how far it moves when recalculated in that search's lowest state
element  U used (eV)  from              change (eV)
Yb       3.31         matched to HSE06  0.01

Occupation-matrix control in r²SCAN+U, polymorph S25, Yb with 13 electrons: 12 of 12 starts converged (its two orbital bases give 11 distinct high-spin fillings), and the lowest 10 are listed.
  
start                                                                                     above lowest (eV an ion)  gap (eV)  moments (μB)
↑ z3 xz2 yz2 z(x2-y2) xyz x(x2-3y2) y(3x2-y2), ↓ z3 xz2 yz2 z(x2-y2) xyz y(3x2-y2)        0.0000                    1.87      Yb +0.99,+0.99
↑ x3 y3 z3 x(y2-z2) y(z2-x2) z(x2-y2) xyz, ↓ y3 z3 x(y2-z2) y(z2-x2) z(x2-y2) xyz         0.0000                    1.87      Yb +0.99,+0.99
↑ z3 xz2 yz2 z(x2-y2) xyz x(x2-3y2) y(3x2-y2), ↓ z3 xz2 yz2 z(x2-y2) xyz x(x2-3y2)        0.0000                    1.87      Yb +0.99,+0.99
↑ x3 y3 z3 x(y2-z2) y(z2-x2) z(x2-y2) xyz, ↓ x3 y3 z3 x(y2-z2) z(x2-y2) xyz               0.0000                    1.87      Yb +0.99,+0.99
↑ x3 y3 z3 x(y2-z2) y(z2-x2) z(x2-y2) xyz, ↓ x3 z3 x(y2-z2) y(z2-x2) z(x2-y2) xyz         0.0000                    1.87      Yb +0.99,+0.99
↑ x3 y3 z3 x(y2-z2) y(z2-x2) z(x2-y2) xyz, ↓ x3 y3 z3 x(y2-z2) y(z2-x2) z(x2-y2) xyz      0.0000                    1.87      Yb +0.99,+0.99
↑ x3 y3 z3 x(y2-z2) y(z2-x2) z(x2-y2) xyz, ↓ x3 y3 z3 x(y2-z2) y(z2-x2) z(x2-y2)          0.0011                    1.87      Yb +0.99,+0.99
↑ x3 y3 z3 x(y2-z2) y(z2-x2) z(x2-y2) xyz, ↓ x3 y3 z3 x(y2-z2) y(z2-x2) xyz               0.0174                    1.86      Yb +0.99,+0.99
↑ z3 xz2 yz2 z(x2-y2) xyz x(x2-3y2) y(3x2-y2), ↓ z3 xz2 z(x2-y2) xyz x(x2-3y2) y(3x2-y2)  0.0537                    1.82      Yb +0.99,+0.99
↑ x3 y3 z3 x(y2-z2) y(z2-x2) z(x2-y2) xyz, ↓ x3 y3 z3 y(z2-x2) z(x2-y2) xyz               0.0659                    1.79      Yb +0.99,+0.99

The routes to the ground state at that U, polymorph S25. Each is named for its start, which the run is free to leave. The fillings tried have the nominal charge's count of electrons, or one within an electron of it. Where none of them beat the state that the search began with, an element's lowest filling is that state's
route                          E (eV)         gap (eV)  moments (μB)
lowest of all                  -62198.6993    1.869     Yb +0.99,+0.99
each element's lowest filling  -62198.69929   1.861     Yb +0.99,+0.99
Our code's search              -62198.6993    1.869     Yb +0.99,+0.99
U-ramping                      not converged            none

Unlike fillings after relaxation of the cell and atoms in r²SCAN+U+D4, polymorph S25. The spin orders are calculated on filling 2
state      atoms  volume (Å³ an atom)  space group  E (eV)        gap (eV)  moments (μB)
filling 1  25     13.872               P1           -62199.99427  1.861     Yb +0.99,+0.99
filling 2  25     13.873               P1           -62199.99427  1.861     Yb +0.99,+0.99

The primitive cell to which the supercells and wavevectors below refer, and its spins, polymorph S25
a =   5.3511  -0.0240  -0.0107  (Å; length 5.351)
b =  -0.7686   7.8052   0.0259  (Å; length 7.843)
c =  -2.6007  -2.9599   8.3033  (Å; length 9.191)
element  fractional position   moment (μB)
Yb       0.6957 0.5089 0.2357  +0.99
Yb       0.1784 0.0792 0.0195  +0.99

Collinear spin orders in r²SCAN+U, polymorph S25: the lowest 14 of 14, each against parallel spins in its own supercell (rows of the matrix on the primitive cell)
supercell    spins   above parallel (meV a primitive cell)  gap (eV)
102/012/003  uuuudd  -0.026                                 1.85
101/011/002  uudd    -0.022                                 1.85
102/012/003  ududdu  -0.013                                 1.85
101/011/002  uddu    -0.013                                 1.85
101/010/002  uudd    -0.003                                 1.85
100/011/002  uudd    -0.001                                 1.84
100/020/001  uudd    -0.001                                 1.84
100/010/002  uudd    0.001                                  1.85
101/010/002  uddu    0.011                                  1.85
100/010/003  ududdu  0.011                                  1.85
100/010/002  uddu    0.011                                  1.85
100/010/001  ud      0.011                                  1.85
100/011/002  uddu    0.013                                  1.84
100/020/001  uddu    0.013                                  1.84

The order that is called the lowest from here on, polymorph S25
uu in 100/010/001
It lies 0.026 meV a primitive cell above uuuudd in 102/012/003, and is taken because a near-tie goes to the earlier supercell in a fixed list, and to parallel spins.

Heisenberg fit, E = −Σ J s·s′ over pairs of unit spins within 7.0 Å, polymorph S25: 14 orders, rms energy 0.013 meV, rms miss of an order that is left out 0.011 meV
pair   distance (Å)  pairs a cell  J (meV)         error (meV)
Yb–Yb  3.75–3.75     1             0.005           0.002
Yb–Yb  4.77–4.77     1             -0.000          0.002
Yb–Yb  5.35–5.35     2             -0.003          0.001
Yb–Yb  6.02–6.03     2             not determined
Yb–Yb  6.85–6.85     1             not determined

Our DFT code, HSE06, polymorph S25, the lowest order, run in supercell 100/010/002
Crystal: 50 atoms, lattice volume = 693.636 Å³
Magnetization: 4.0000 μB (236.0000 up, 232.0000 down)
Absolute magnetization: 4.1068 μB (∫|ρ↑−ρ↓|, with the PAW one-centre terms)
E sigma→0 (E₀):  -124222.333299 eV

Our DFT code, HSE06, polymorph S25, a rival (uudd in 100/010/002), run in supercell 100/010/002
Crystal: 50 atoms, lattice volume = 693.636 Å³
Magnetization: 0.0000 μB (234.0000 up, 234.0000 down)
Absolute magnetization: 4.1067 μB (∫|ρ↑−ρ↓|, with the PAW one-centre terms)
E sigma→0 (E₀):  -124222.333299 eV

That rival above the lowest order, polymorph S25. It is the closest among the orders that fit one supercell with the lowest, kept their moments before the hybrid and differ from it in the fitted pairs' alignments. The hybrid's difference is rounded to a hundredth of a meV
functional  meV a primitive cell
r²SCAN+U    0.001
HSE06       0.000
other orders that lie below that rival in r²SCAN+U and weren't run in HSE06: 7, the nearest within 0.001 meV of the lowest

No Monte Carlo for polymorph S25, as the fit doesn't determine the couplings: the orders' rms energy is under a tenth of a meV
range of the orders' energies, a spin, over k_B (K): 0.231

The lowest order after its own relaxation in r²SCAN+U+D4, polymorph S25
state         atoms  volume (Å³ an atom)  space group  E (eV)        gap (eV)  moments (μB)
lowest order  25     13.873               P1           -62199.99427  1.861     Yb +0.99,+0.99


Our DFT code, the lowest of the runs with spin–orbit coupling, polymorph S25. Fully relativistic potentials give this energy a zero of its own.
  R²SCAN+U gives a shell that isn't half full too little orbital moment, in an f shell by several times, so its orbital and total
  moments here are unreliable
Magnetization: |M| = 0.0016 μB,  M = (-0.0003, -0.0003, -0.0016) μB
E sigma→0 (E₀):  -62128.132750 eV
--- Hubbard shell moments (per corrected site; Tr N in electrons; μ in μ_B) ---
  shell 0 (Yb): Tr N=12.9825  μ_S=(+0.1190, +0.5339, +0.7011)  μ_L=(+0.0721, +0.3484, +0.4479)  μ=(+0.1912, +0.8823, +1.1490)
  shell 1 (Yb): Tr N=12.9807  μ_S=(-0.1193, -0.5350, -0.7035)  μ_L=(-0.0677, -0.3553, -0.4715)  μ=(-0.1871, -0.8903, -1.1750)

Our DFT code, high-frequency dielectric tensor by linear response in HSE06, polymorph S25, and the hybrid's share of exact exchange
  2.232    0.017    0.022
  0.017    2.228    0.014
  0.022    0.014    2.256
3 / trace = 3 / 6.716 = 0.447

On the structure relaxed in r2SCAN+EpsX+D4, polymorph S25 (25 atoms, P1, 13.59 Å³ an atom). The gaps are between the points of a coarse k-mesh, and so are upper limits
method and order              E (eV)        gap (eV)  net moment (μB)  moments (μB)
r2SCAN+EpsX+D4, lowest order  -62166.91352  9.364     2.0              Yb +1.00,+1.00
HSE06+D4, lowest order        -62113.73898  3.808     2.0              Yb +0.99,+0.99

The lowest order's own cell after that relaxation, and its moments over 0.3 μB, polymorph S25
a =   5.3127  -0.0190  -0.0080  (Å; length 5.313)
b =  -0.7562   7.7385   0.0154  (Å; length 7.775)
c =  -2.5806  -2.9477   8.2650  (Å; length 9.146)
element  fractional position   moment (μB)
Yb       0.6962 0.5100 0.2370  +1.00
Yb       0.1765 0.0783 0.0192  +1.00

Starting structure, polymorph S28, from a relaxation in r²SCAN+rVV10 that didn't meet its tolerances
atoms  volume (Å³ an atom)
50     13.482

Our DFT code, linear response in r²SCAN+U, polymorph S28, in a first state, with U in = Yb 4.0 eV, cell repeated 1×1×1
Crystal: 50 atoms, lattice volume = 674.096 Å³
Yb (atom 46 and its equivalents): n₀ = 12.9786, χ₀ = -0.0091 eV⁻¹, χ = -0.0089 eV⁻¹, U = 2.192 eV
Yb (atom 47 and its equivalents): n₀ = 12.9818, χ₀ = -0.0100 eV⁻¹, χ = -0.0098 eV⁻¹, U = 1.341 eV
Yb (atom 48 and its equivalents): n₀ = 12.9802, χ₀ = -0.0088 eV⁻¹, χ = -0.0086 eV⁻¹, U = 2.479 eV
Yb (atom 49 and its equivalents): n₀ = 12.9779, χ₀ = -0.0088 eV⁻¹, χ = -0.0086 eV⁻¹, U = 2.578 eV

Mean energy of the shell's filled levels (eV), polymorph S28, and the U at which r²SCAN+U meets HSE06: U in + (HSE06 − at U in) / (at U in + 1 − at U in)
element  measured from                      HSE06  at U in  at U in + 1  U (eV)
Yb       the mean of the filled F p levels  0.097  -0.272   -0.819       3.33

Our DFT code, linear response in r²SCAN+U, polymorph S28, in the lowest state of the search below, with U in = Yb 3.33 eV, cell repeated 1×1×1
Crystal: 50 atoms, lattice volume = 674.096 Å³
Yb (atom 46 and its equivalents): n₀ = 12.9803, χ₀ = -0.0105 eV⁻¹, χ = -0.0103 eV⁻¹, U = 1.248 eV
Yb (atom 47 and its equivalents): n₀ = 12.9838, χ₀ = -0.0116 eV⁻¹, χ = -0.0115 eV⁻¹, U = 0.722 eV
Yb (atom 48 and its equivalents): n₀ = 12.9818, χ₀ = -0.0100 eV⁻¹, χ = -0.0099 eV⁻¹, U = 1.452 eV
Yb (atom 49 and its equivalents): n₀ = 12.9794, χ₀ = -0.0101 eV⁻¹, χ = -0.0099 eV⁻¹, U = 1.473 eV

Mean energy of the shell's filled levels (eV), polymorph S28, and the U at which r²SCAN+U meets HSE06: U in + (HSE06 − at U in) / (at U in + 1 − at U in)
element  measured from                      HSE06  at U in  at U in + 1  U (eV)
Yb       the mean of the filled F p levels  0.097  0.096    -0.455       3.33

U by element, polymorph S28. The U used comes from the state before the last search, as the mean over that element's sites, and the last column is how far it moves when recalculated in that search's lowest state
element  U used (eV)  from              change (eV)
Yb       3.33         matched to HSE06  0.0

Occupation-matrix control in r²SCAN+U, polymorph S28, Yb with 13 electrons: 12 of 12 starts converged (its two orbital bases give 11 distinct high-spin fillings), and the lowest 10 are listed.
  
start                                                                                     above lowest (eV an ion)  gap (eV)  moments (μB)
↑ x3 y3 z3 x(y2-z2) y(z2-x2) z(x2-y2) xyz, ↓ y3 z3 x(y2-z2) y(z2-x2) z(x2-y2) xyz         0.0000                    1.94      Yb |m| 0.98 to 0.99
↑ x3 y3 z3 x(y2-z2) y(z2-x2) z(x2-y2) xyz, ↓ x3 z3 x(y2-z2) y(z2-x2) z(x2-y2) xyz         0.0000                    1.94      Yb |m| 0.98 to 0.99
↑ z3 xz2 yz2 z(x2-y2) xyz x(x2-3y2) y(3x2-y2), ↓ z3 xz2 yz2 z(x2-y2) xyz x(x2-3y2)        0.0000                    1.94      Yb |m| 0.98 to 0.99
↑ z3 xz2 yz2 z(x2-y2) xyz x(x2-3y2) y(3x2-y2), ↓ z3 xz2 z(x2-y2) xyz x(x2-3y2) y(3x2-y2)  0.0000                    1.94      Yb |m| 0.98 to 0.99
↑ x3 y3 z3 x(y2-z2) y(z2-x2) z(x2-y2) xyz, ↓ x3 y3 z3 x(y2-z2) y(z2-x2) z(x2-y2) xyz      0.0000                    1.94      Yb |m| 0.98 to 0.99
↑ x3 y3 z3 x(y2-z2) y(z2-x2) z(x2-y2) xyz, ↓ x3 y3 x(y2-z2) y(z2-x2) z(x2-y2) xyz         0.0100                    1.93      Yb |m| 0.98 to 0.99
↑ z3 xz2 yz2 z(x2-y2) xyz x(x2-3y2) y(3x2-y2), ↓ z3 yz2 z(x2-y2) xyz x(x2-3y2) y(3x2-y2)  0.0100                    1.93      Yb |m| 0.98 to 0.99
↑ z3 xz2 yz2 z(x2-y2) xyz x(x2-3y2) y(3x2-y2), ↓ z3 xz2 yz2 z(x2-y2) xyz y(3x2-y2)        0.0100                    1.93      Yb |m| 0.98 to 0.99
↑ x3 y3 z3 x(y2-z2) y(z2-x2) z(x2-y2) xyz, ↓ x3 y3 z3 y(z2-x2) z(x2-y2) xyz               0.0100                    1.93      Yb |m| 0.98 to 0.99
↑ x3 y3 z3 x(y2-z2) y(z2-x2) z(x2-y2) xyz, ↓ x3 y3 z3 x(y2-z2) y(z2-x2) z(x2-y2)          0.0242                    1.94      Yb |m| 0.98 to 0.99

The routes to the ground state at that U, polymorph S28. Each is named for its start, which the run is free to leave. The fillings tried have the nominal charge's count of electrons, or one within an electron of it. Where none of them beat the state that the search began with, an element's lowest filling is that state's
route                          E (eV)         gap (eV)  moments (μB)
lowest of all                  -124397.32165  1.938     Yb +0.99,+0.98,+0.98,+0.99
each element's lowest filling  -124397.32163  1.935     Yb +0.99,+0.98,+0.98,+0.99
Our code's search              -124397.32152  1.937     Yb +0.99,+0.98,+0.98,+0.99
U-ramping                      not converged            none

Unlike fillings after relaxation of the cell and atoms in r²SCAN+U+D4, polymorph S28. The spin orders are calculated on filling 1
state      atoms  volume (Å³ an atom)  space group  E (eV)         gap (eV)  moments (μB)
filling 1  50     13.738               P1           -124399.94716  1.841     Yb +0.99,+0.98,+0.99,+0.99
filling 2  50     13.749               P1           -124399.91183  1.82      Yb +0.99,+0.98,+0.99,+0.99

The same in HSE06+D4, polymorph S28
state      E (eV)         gap (eV)  moments (μB)
filling 1  -124227.97279  3.87      Yb +0.99,+0.98,+0.99,+0.99
filling 2  -124227.93961  3.85      Yb +0.99,+0.98,+0.99,+0.99

The primitive cell to which the supercells and wavevectors below refer, and its spins, polymorph S28
a =   7.8981   0.0090  -0.0221  (Å; length 7.898)
b =   1.4401   7.8175  -0.0007  (Å; length 7.949)
c =   0.1068   3.4673  11.1287  (Å; length 11.657)
element  fractional position   moment (μB)
Yb       0.8901 0.8257 0.1308  +0.98
Yb       0.9819 0.4117 0.4548  +0.98
Yb       0.4841 0.4190 0.4502  +0.98
Yb       0.9972 0.3631 0.7775  +0.99

Collinear spin orders in r²SCAN+U, polymorph S28: the lowest 14 of 29, each against parallel spins in its own supercell (rows of the matrix on the primitive cell)
supercell    spins     above parallel (meV a primitive cell)  gap (eV)
200/010/001  uuuudddd  0.001                                  1.85
101/011/002  uuuudddd  0.003                                  1.84
100/011/002  uuuudddd  0.004                                  1.84
100/020/001  uuuudddd  0.004                                  1.84
100/010/001  uudu      0.010                                  1.85
101/011/002  uududdud  0.013                                  1.84
100/010/002  uududdud  0.013                                  1.85
100/010/002  udddduuu  0.015                                  1.85
100/010/001  uddd      0.018                                  1.85
100/010/001  uuud      0.021                                  1.85
101/011/002  uuuddddu  0.022                                  1.84
110/020/001  uuuddddu  0.022                                  1.84
101/011/002  udddduuu  0.022                                  1.84
110/020/001  udddduuu  0.025                                  1.84

The order that is called the lowest from here on, polymorph S28
uuuu in 100/010/001

Heisenberg fit, E = −Σ J s·s′ over pairs of unit spins within 7.0 Å, polymorph S28: 29 orders, rms energy 0.030 meV, rms miss of an order that is left out 0.002 meV
pair   distance (Å)  pairs a cell  J (meV)  error (meV)
Yb–Yb  3.67–3.67     1             0.010    0.000
Yb–Yb  3.92–3.92     1             0.005    0.000
Yb–Yb  3.98–3.98     1             0.001    0.000
Yb–Yb  4.18–4.18     1             0.009    0.000
Yb–Yb  5.18–5.18     1             0.000    0.000
Yb–Yb  5.38–5.38     1             0.000    0.000
Yb–Yb  5.45–5.45     1             0.000    0.000
Yb–Yb  5.58–5.58     1             0.000    0.000
Yb–Yb  5.83–5.83     1             -0.001   0.000
Yb–Yb  6.24–6.24     1             0.001    0.000
Yb–Yb  6.94–6.94     1             0.000    0.000

Our DFT code, HSE06, polymorph S28, the lowest order, run in supercell 100/010/001
Crystal: 50 atoms, lattice volume = 686.901 Å³
Magnetization: 4.0000 μB (236.0000 up, 232.0000 down)
Absolute magnetization: 4.1076 μB (∫|ρ↑−ρ↓|, with the PAW one-centre terms)
E sigma→0 (E₀):  -124222.367100 eV

Our DFT code, HSE06, polymorph S28, a rival (uudu in 100/010/001), run in supercell 100/010/001
Crystal: 50 atoms, lattice volume = 686.901 Å³
Magnetization: 2.0000 μB (235.0000 up, 233.0000 down)
Absolute magnetization: 4.1060 μB (∫|ρ↑−ρ↓|, with the PAW one-centre terms)
E sigma→0 (E₀):  -124222.367092 eV

That rival above the lowest order, polymorph S28. It is the closest among the orders that fit one supercell with the lowest, kept their moments before the hybrid and differ from it in the fitted pairs' alignments. The hybrid's difference is rounded to a hundredth of a meV
functional  meV a primitive cell
r²SCAN+U    0.010
HSE06       0.010
other orders that lie below that rival in r²SCAN+U and weren't run in HSE06: 4, the nearest within 0.001 meV of the lowest

No Monte Carlo for polymorph S28, as the fit doesn't determine the couplings: the orders' rms energy is under a tenth of a meV
range of the orders' energies, a spin, over k_B (K): 0.149

The lowest order after its own relaxation in r²SCAN+U+D4, polymorph S28
state         atoms  volume (Å³ an atom)  space group  E (eV)         gap (eV)  moments (μB)
lowest order  50     13.738               P1           -124399.94717  1.841     Yb +0.99,+0.98,+0.99,+0.99



Our DFT code, the lowest of the runs with spin–orbit coupling, polymorph S28. Fully relativistic potentials give this energy a zero of its own.
  R²SCAN+U gives a shell that isn't half full too little orbital moment, in an f shell by several times, so its orbital and total
  moments here are unreliable
Magnetization: |M| = 3.6585 μB,  M = (-3.2057, +1.6326, -0.6652) μB
E sigma→0 (E₀):  -124256.184566 eV
--- Hubbard shell moments (per corrected site; Tr N in electrons; μ in μ_B) ---
  shell 0 (Yb): Tr N=12.9802  μ_S=(-0.7804, +0.3968, -0.1618)  μ_L=(-0.5201, +0.2390, -0.0891)  μ=(-1.3005, +0.6358, -0.2508)
  shell 1 (Yb): Tr N=12.9850  μ_S=(-0.7771, +0.3969, -0.1621)  μ_L=(-0.4958, +0.2699, -0.1223)  μ=(-1.2729, +0.6668, -0.2844)
  shell 2 (Yb): Tr N=12.9818  μ_S=(-0.7806, +0.3982, -0.1615)  μ_L=(-0.5174, +0.2659, -0.1015)  μ=(-1.2980, +0.6641, -0.2630)
  shell 3 (Yb): Tr N=12.9795  μ_S=(-0.7809, +0.3967, -0.1620)  μ_L=(-0.5187, +0.2404, -0.0896)  μ=(-1.2997, +0.6371, -0.2516)

Our DFT code, high-frequency dielectric tensor by linear response in HSE06, polymorph S28, and the hybrid's share of exact exchange
  2.279   -0.013   -0.012
 -0.013    2.266    0.004
 -0.012    0.005    2.234
3 / trace = 3 / 6.779 = 0.443
Our DFT code warned that the k-mesh looks too coarse for this response.

On the structure relaxed in r2SCAN+EpsX+D4, polymorph S28 (50 atoms, P1, 13.522 Å³ an atom). The gaps are between the points of a coarse k-mesh, and so are upper limits
method and order              E (eV)         gap (eV)  net moment (μB)  moments (μB)
r2SCAN+EpsX+D4, lowest order  -124334.38924  8.673     4.0              Yb +1.00,+0.99,+1.00,+1.00
HSE06+D4, lowest order        -124227.68372  3.71      4.0              Yb +0.99,+0.98,+0.99,+0.99

The lowest order's own cell after that relaxation, and its moments over 0.3 μB, polymorph S28
a =   7.8742  -0.0044  -0.0063  (Å; length 7.874)
b =   1.4225   7.7531  -0.0192  (Å; length 7.883)
c =   0.1229   3.4092  11.0651  (Å; length 11.579)
element  fractional position   moment (μB)
Yb       0.8883 0.8252 0.1320  +1.00
Yb       0.9860 0.4078 0.4553  +0.99
Yb       0.4864 0.4177 0.4496  +1.00
Yb       0.9981 0.3651 0.7781  +1.00

Starting structure, polymorph S30, from a relaxation in r²SCAN+rVV10 that didn't meet its tolerances
atoms  volume (Å³ an atom)
50     13.729

Our DFT code, linear response in r²SCAN+U, polymorph S30, in a first state, with U in = Yb 4.0 eV, cell repeated 1×1×1
Crystal: 50 atoms, lattice volume = 686.426 Å³
Yb (atom 46 and its equivalents): n₀ = 12.9823, χ₀ = -0.0098 eV⁻¹, χ = -0.0097 eV⁻¹, U = 1.558 eV
Yb (atom 47 and its equivalents): n₀ = 12.9780, χ₀ = -0.0089 eV⁻¹, χ = -0.0088 eV⁻¹, U = 2.330 eV
Yb (atom 48 and its equivalents): n₀ = 12.9802, χ₀ = -0.0095 eV⁻¹, χ = -0.0094 eV⁻¹, U = 1.689 eV
Yb (atom 49 and its equivalents): n₀ = 12.9801, χ₀ = -0.0094 eV⁻¹, χ = -0.0093 eV⁻¹, U = 2.023 eV

Mean energy of the shell's filled levels (eV), polymorph S30, and the U at which r²SCAN+U meets HSE06: U in + (HSE06 − at U in) / (at U in + 1 − at U in)
element  measured from                      HSE06  at U in  at U in + 1  U (eV)
Yb       the mean of the filled F p levels  0.028  -0.34    -0.888       3.33

Our DFT code, linear response in r²SCAN+U, polymorph S30, in the lowest state of the search below, with U in = Yb 3.33 eV, cell repeated 1×1×1
Crystal: 50 atoms, lattice volume = 686.426 Å³
The response gave no U.

Mean energy of the shell's filled levels (eV), polymorph S30, and the U at which r²SCAN+U meets HSE06: U in + (HSE06 − at U in) / (at U in + 1 − at U in)
element  measured from                      HSE06  at U in  at U in + 1  U (eV)
Yb       the mean of the filled F p levels  0.028  0.031    -0.521       3.34

U by element, polymorph S30. The U used comes from the state before the last search, as the mean over that element's sites, and the last column is how far it moves when recalculated in that search's lowest state
element  U used (eV)  from              change (eV)
Yb       3.33         matched to HSE06  0.01

Occupation-matrix control in r²SCAN+U, polymorph S30, Yb with 13 electrons: 12 of 12 starts converged, and the lowest 12 end within 1 meV an ion of each other.
  
above lowest (eV an ion)  gap (eV)  moments (μB)
0.0000                    1.42      Yb |m| 0.98 to 0.99

The routes to the ground state at that U, polymorph S30. Each is named for its start, which the run is free to leave. The fillings tried have the nominal charge's count of electrons, or one within an electron of it. Where none of them beat the state that the search began with, an element's lowest filling is that state's
route                          E (eV)         gap (eV)  moments (μB)
lowest of all                  -124397.34414  1.42      Yb +0.98,+0.99,+0.99,+0.99
each element's lowest filling  -124397.27273  1.418     Yb +0.98,+0.99,+0.99,+0.99
Our code's search              -124397.34414  1.42      Yb +0.98,+0.99,+0.99,+0.99
U-ramping                      not converged            none

The state that goes on, after relaxation of the cell and atoms in r²SCAN+U+D4, polymorph S30
state      atoms  volume (Å³ an atom)  space group  E (eV)         gap (eV)  moments (μB)
filling 1  50     14.137               P1           -124399.92125  1.571     Yb +0.98,+0.99,+0.99,+0.99

The primitive cell to which the supercells and wavevectors below refer, and its spins, polymorph S30
a =   5.2306   0.0108   0.0147  (Å; length 5.231)
b =   0.0027   8.0268  -0.0399  (Å; length 8.027)
c =  -0.0413  -1.3087  16.8425  (Å; length 16.893)
element  fractional position   moment (μB)
Yb       0.8276 0.5324 0.6208  +0.98
Yb       0.3094 0.0246 0.3975  +0.99
Yb       0.8206 0.3448 0.2991  +0.99
Yb       0.3086 0.5160 0.1348  +0.98

Collinear spin orders in r²SCAN+U, polymorph S30: the lowest 14 of 23, each against parallel spins in its own supercell (rows of the matrix on the primitive cell)
supercell    spins     above parallel (meV a primitive cell)  gap (eV)
101/011/002  dudduduu  -0.070                                 1.56
100/011/002  uudddduu  -0.042                                 1.56
101/011/002  uuuuuudd  -0.035                                 1.56
100/011/002  uuddduuu  -0.033                                 1.56
101/010/002  uduududd  -0.027                                 1.57
100/011/002  dduduudu  -0.019                                 1.56
101/011/002  ududdudu  -0.016                                 1.56
100/011/002  ududdudu  -0.015                                 1.56
100/011/002  uududdud  -0.015                                 1.56
101/011/002  uuuuuuuu  -0.012                                 1.56
100/011/002  uuuddddu  0.000                                  1.56
101/011/002  udddduuu  0.003                                  1.56
100/010/001  uudu      0.005                                  1.56
100/011/002  uduududd  0.008                                  1.56

The order that is called the lowest from here on, polymorph S30
dudduduu in 101/011/002

Orders of polymorph S30 that are left out of that ranking and of the fit
supercell    spins     above parallel (meV a primitive cell)  why
100/010/001  udud      0.299                                  It lies far off the others' fit, as when an f shell's orbitals turn.
100/010/001  uduu      0.775                                  It lies far off the others' fit, as when an f shell's orbitals turn.
100/010/001  uddd      0.420                                  It lies far off the others' fit, as when an f shell's orbitals turn.
100/010/001  uudd      0.313                                  It lies far off the others' fit, as when an f shell's orbitals turn.
101/010/002  uudddduu  0.544                                  It lies far off the others' fit, as when an f shell's orbitals turn.
101/010/002  uuuudddd  0.362                                  It lies far off the others' fit, as when an f shell's orbitals turn.
101/010/002  udduduud  0.512                                  It lies far off the others' fit, as when an f shell's orbitals turn.
